# A pull to the peak of the stress for F1-1: Na4Li4In5Cu5P6

Its self-consistent runs, the preliminary ones and those for corrections included. Energies and band edges depend on the cutoff and k-points, and different programs and functionals share no zero
| Program | Functional | Cutoff (eV) | Cell | Å³/atom | k-points | Energy (eV) | Pressure (GPa) | Largest force (eV/Å) |
| --- | --- | --- | --- | --- | --- | --- | --- | --- |
| Our DFT code | r2scan+rvv10 | 500 | Na8Li8Cu10In10P12 | 17.947 | 21 | −145069.46231 | −0.001 | 0.0052 |
| Our DFT code | r2scan+rvv10 | 500 | Na8Li8Cu10In10P12 | 17.947 | 35 | −145069.41674 | 0.005 | 0.0635 |
| Our DFT code | r2scan+rvv10 | 500 | Na8Li8Cu10In10P12 | 18.025 | 32 | −145069.41796 | −0.301 | 0.0012 |
| Our DFT code | r2scan+rvv10 | 500 | Na8Li8Cu10In10P12 | 18.205 | 32 | −145069.40011 | −0.811 | 0.0006 |
| Our DFT code | r2scan+rvv10 | 500 | Na8Li8Cu10In10P12 | 18.205 | 32 | −145069.39935 | −0.800 | 0.0019 |
| Our DFT code | r2scan+rvv10 | 500 | Na8Li8Cu10In10P12 | 18.024 | 32 | −145069.40033 | −0.267 | 0.0006 |
| Our DFT code | r2scan+rvv10 | 500 | Na8Li8Cu10In10P12 | 18.059 | 32 | −145069.41860 | −0.400 | 0.0018 |
| Our DFT code | r2scan+rvv10 | 500 | Na8Li8Cu10In10P12 | 18.389 | 32 | −145068.97390 | −1.431 | 0.0021 |
| Our DFT code | r2scan+rvv10 | 500 | Na8Li8Cu10In10P12 | 18.383 | 32 | −145068.97459 | −1.411 | 0.0023 |
| Our DFT code | r2scan+rvv10 | 500 | Na8Li8Cu10In10P12 | 18.798 | 32 | −145067.72965 | −2.398 | 0.0073 |
| Our DFT code | r2scan+rvv10 | 500 | Na8Li8Cu10In10P12 | 18.824 | 32 | −145067.73059 | −2.460 | 0.0044 |
| Our DFT code | r2scan+rvv10 | 500 | Na8Li8Cu10In10P12 | 19.247 | 32 | −145065.95575 | −3.113 | 0.0042 |
| Our DFT code | r2scan+rvv10 | 500 | Na8Li8Cu10In10P12 | 19.277 | 32 | −145065.95627 | −3.181 | 0.0057 |
| Our DFT code | r2scan+rvv10 | 500 | Na8Li8Cu10In10P12 | 19.713 | 32 | −145063.84344 | −3.584 | 0.0053 |
| Our DFT code | r2scan+rvv10 | 500 | Na8Li8Cu10In10P12 | 19.738 | 32 | −145063.84439 | −3.631 | 0.0070 |
| Our DFT code | r2scan+rvv10 | 500 | Na8Li8Cu10In10P12 | 20.185 | 32 | −145061.57633 | −3.875 | 0.0067 |
| Our DFT code | r2scan+rvv10 | 500 | Na8Li8Cu10In10P12 | 20.159 | 32 | −145061.58150 | −3.832 | 0.0036 |
| Our DFT code | r2scan+rvv10 | 500 | Na8Li8Cu10In10P12 | 20.128 | 32 | −145061.58281 | −3.781 | 0.0042 |
| Our DFT code | r2scan+rvv10 | 500 | Na8Li8Cu10In10P12 | 20.498 | 32 | −145059.32906 | −3.780 | 0.0043 |
| Our DFT code | r2scan+rvv10 | 500 | Na8Li8Cu10In10P12 | 20.446 | 32 | −145059.33113 | −3.688 | 0.0077 |
| Our DFT code | r2scan+rvv10 | 500 | Na8Li8Cu10In10P12 | 19.936 | 32 | −145062.71815 | −3.721 | 0.0024 |
